# The removal of an element for F1-1: K2Ti3Al4SN8

Its self-consistent runs, the preliminary ones and those for corrections included. Energies and band edges depend on the cutoff and k-points, and different programs and functionals share no zero
| Program | Functional | Cutoff (eV) | Cell | Å³/atom | k-points | Energy (eV) | Pressure (GPa) | Largest force (eV/Å) |
| --- | --- | --- | --- | --- | --- | --- | --- | --- |
| VASP | r2scan+rvv10 (spin) | 500 | Al8Ti6N16S2 | 15.080 | 13 | −346.50130 |  | 0.8369 |
| VASP | r2scan+rvv10 (spin) | 600 | Al8Ti6N16S2 | 12.091 | 31 | −347.35714 | −0.620 | 0.1651 |
| VASP | r2scan+rvv10 (spin) | 600 | Al8Ti6N16S2 | 12.020 | 31 | −347.39303 | 0.079 | 0.0182 |
| VASP | r2scan+rvv10 (spin) | 500 | Al8Ti6N16S2 | 15.473 | 13 | −343.65708 |  | 1.7704 |
| VASP | r2scan+rvv10 (spin) | 600 | Al8Ti6N16S2 | 12.317 | 16 | −346.92463 | 1.695 | 0.4125 |
| VASP | r2scan+rvv10 (spin) | 600 | Al8Ti6N16S2 | 12.433 | 16 | −347.04247 | 0.032 | 0.0232 |
| VASP | r2scan+rvv10 (spin) | 600 | Al8Ti6N16S2 | 12.433 | 16 | −347.04246 | 0.032 | 0.0242 |
| VASP | r2scan+rvv10 (spin) | 600 | Al8Ti6N16S2 | 11.693 | 31 | −348.03750 | 0.013 | 0.0157 |
| VASP | r2scan+rvv10 (spin) | 600 | Al8Ti6N16S2 | 11.692 | 31 | −348.03743 | −0.000 | 0.0167 |
| VASP | r2scan+rvv10 (spin) | 600 | Al8Ti6N16S2 | 11.703 | 31 | −348.03107 | −0.006 | 0.0044 |
| VASP | r2scan+rvv10 (spin) | 600 | Al8Ti6N16S2 | 11.701 | 31 | −348.03727 | 0.009 | 0.0054 |
| VASP | r2scan+rvv10 | 500 | Al8Ti6N16S2 | 12.020 | 31 | −347.29329 |  | 0.1320 |
| VASP | r2scan+rvv10 (spin) | 500 | Al8Ti6N16S2 | 12.020 | 31 | −347.30840 |  | 0.0179 |
| VASP | r2scan+rvv10 (spin) | 600 | Al8Ti6N16S2 | 12.081 | 48 | −347.40030 | −0.032 | 0.0162 |
| VASP | r2scan+rvv10 | 600 | Al8Ti6N16S2 | 11.967 | 31 | −347.38521 | 0.003 | 0.0050 |
| VASP | r2scan+rvv10 | 600 | Al8Ti6N16S2 | 12.006 | 48 | −347.38466 | −0.003 | 0.0179 |
| VASP | r2scan+rvv10 (spin) | 500 | Al8Ti6N16S2 | 11.701 | 31 | −347.95102 |  | 0.0111 |
| VASP | r2scan+rvv10 | 500 | Al8Ti6N16S2 | 11.701 | 31 | −347.94462 |  | 0.0430 |
| VASP | r2scan+rvv10 | 600 | Al8Ti6N16S2 | 11.701 | 48 | −348.02894 | 0.010 | 0.1026 |
| VASP | r2scan+rvv10 | 600 | Al8Ti6N16S2 | 11.702 | 48 | −348.03157 | 0.000 | 0.0153 |
| VASP | r2scan+rvv10 (spin) | 500 | N4 | 22.291 | 15 | −36.05273 |  | 0.8849 |
| VASP | r2scan+rvv10 | 600 | N4 | 20.298 | 9 | −36.10098 | 0.019 | 0.0264 |
| VASP | r2scan+rvv10 | 600 | N4 | 20.013 | 9 | −36.10137 | 0.050 | 0.0315 |
| VASP | r2scan+rvv10 | 600 | N4 | 20.013 | 39 | −36.10162 | −0.013 | 0.0309 |
| VASP | r2scan+rvv10 (spin) | 500 | Al2N2 | 10.408 | 21 | −38.05245 |  | 0.0016 |
| VASP | r2scan+rvv10 | 600 | Al2N2 | 10.348 | 15 | −38.04971 | 0.057 | 0.0006 |
| VASP | r2scan+rvv10 | 600 | Al2N2 | 10.348 | 56 | −38.05494 | 0.065 | 0.0033 |
| VASP | r2scan+rvv10 (spin) | 500 | Ti8N9 | 9.899 | 18 | −233.16408 |  | 0.4894 |
| VASP | r2scan+rvv10 | 600 | Ti8N9 | 9.785 | 31 | −233.29630 | 0.032 | 0.0178 |
| VASP | r2scan+rvv10 (spin) | 500 | Ti8N9 | 9.785 | 74 | −233.20697 |  | 0.0440 |
| VASP | r2scan+rvv10 | 500 | Ti8N9 | 9.785 | 74 | −233.20697 |  | 0.0424 |
| VASP | r2scan+rvv10 | 600 | Ti8N9 | 9.785 | 146 | −233.30367 | 0.005 | 0.0465 |
| VASP | r2scan+rvv10 (spin) | 500 | Ti3S6 | 21.595 | 6 | −105.08951 |  | 0.1158 |
| VASP | r2scan+rvv10 | 600 | Ti3S6 | 19.315 | 6 | −105.31209 | 0.083 | 0.0166 |
| VASP | r2scan+rvv10 | 600 | Ti3S6 | 19.259 | 7 | −105.28817 | −0.038 | 0.0121 |
| VASP | r2scan+rvv10 | 600 | Ti3S6 | 19.259 | 28 | −105.34646 | −0.012 | 0.0221 |
| VASP | r2scan+rvv10 (spin) | 500 | Ti6S12 | 19.259 | 17 | −210.59965 |  | 0.0263 |
| VASP | r2scan+rvv10 | 500 | Ti3S6 | 19.259 | 18 | −105.29915 |  | 0.0264 |
| VASP | r2scan+rvv10 | 500 | Ti3S6 | 19.259 | 16 | −105.27654 |  | 0.0157 |
| VASP | r2scan+rvv10 | 600 | Ti3S6 | 19.259 | 19 | −105.34931 | −0.020 | 0.0229 |
| VASP | r2scan+rvv10 (spin) | 500 | Al8Ti6N16S2 | 11.873 | 13 | −347.93261 |  | 0.6036 |
| VASP | r2scan+rvv10 | 600 | Al8Ti6N16S2 | 11.621 | 16 | −348.27240 | 0.012 | 0.0192 |
| VASP | r2scan+rvv10 | 600 | Al8Ti6N16S2 | 11.621 | 40 | −348.21800 | 0.047 | 0.1038 |
| VASP | r2scan+rvv10 (spin) | 500 | Al8Ti6N16S2 | 11.702 | 13 | −347.95663 |  | 0.2878 |
| VASP | r2scan+rvv10 (spin) | 600 | Al8Ti6N16S2 | 11.698 | 16 | −348.03804 | −0.006 | 0.0140 |
| VASP | r2scan+rvv10 | 600 | Al8Ti6N16S2 | 11.702 | 40 | −348.03157 | 0.003 | 0.0114 |
